# Thermal expansion and heat capacity: Cs6KTlZn6Au4Cl24, polymorph S8

The nominal charges in Cs6KTlZn6Au4Cl24 are Cs +1, K +1, Tl +1, Zn +2, Au +1 and Cl -1.

Thermal expansion and heat capacity of polymorph S8, from harmonic phonons in the learned potential
| At 300 K | Value | Error bar | The bar covers |
| --- | --- | --- | --- |
| Volume expansion, first order (10⁻⁶/K) | 102.2 | ±8.0 | supercell, mesh and strain |
| Grüneisen parameter, αBV/Cv | 0.96 | ±0.08 | supercell, mesh and strain |
| Cp (J/(K mol of atoms)) | 24.71 | ±0.22 | supercell, mesh and strain; the expansion's bar |
| Vibrational entropy (J/(K mol of atoms)) | 44.82 | ±0.04 | supercell, mesh and strain |
| Static bulk modulus (GPa) | 12.2 | ±0.1 | supercell, mesh and strain |
| Cp (J/(g K)) | 0.338 | ±0.003 | supercell, mesh and strain; the expansion's bar |
| Debye temperature of the hot limit, from the mean square frequency (K) | 313 | not calculated | nothing |

Linear expansion of S8 at 300 K, to first order (10⁻⁶/K)
| Run | Along a | Along b | Along c | Least principal value | Middle | Greatest |
| --- | --- | --- | --- | --- | --- | --- |
| Main | 53.4 | 59.6 | −17.3 | −26.6 | 26.3 | 102.5 |
| Repeated with other settings | 36.6 | 69.0 | −15.5 | −27.3 | 42.0 | 79.4 |

Against temperature
| T (K) | Volume expansion, first order (10⁻⁶/K) | Volume expansion, quasi-harmonic over volume (10⁻⁶/K) | Cp, first order (J/(g K)) | Bulk modulus, quasi-harmonic over volume (GPa) |
| --- | --- | --- | --- | --- |
| 100 | 88.2 | none | 0.252 | none |
| 200 | 99.4 | none | 0.315 | none |
| 300 | 102.2 | none | 0.338 | none |

Sources of the error bar on the first-order volume expansion of S8, added in quadrature
| Source | Arithmetic | Change (10⁻⁶/K) |
| --- | --- | --- |
| supercell, mesh and strain | 94.12 − 102.16 | −8.04 |

Limits and warnings
No bar covers anharmonicity beyond the quasi-harmonic level or the functional's error.
For S8 the route over volume gave too little to compare with, so the expansion's bar lacks the two theories' difference, which may be its largest part.
With the force constants interpolated between the supercell's own wave vectors, S8 has imaginary modes down to 0.01i THz, which are left out of any sum that meets them. They may be artefacts of that interpolation.
In S8 66% of the rms force at 600 K isn't harmonic, so its values at that temperature and above are rough.
For K in S8 57% of the rms force isn't harmonic at 300 K, so that element's motion is rough from there.
No separate long-range electric term is added to the phonons, so the splitting of longitudinal from transverse optical modes is missing at Γ and rough near it.
Values above room temperature assume that the phase survives.

Wall time and hardware
The relaxation and the phonons at rest, under strain and at each volume, with their tests, in the learned potential, for S8 (42 atoms in the cell): 13 s on one H100 and 20 CPU cores, both shared with up to five other calculations.


